# Local structure and the atoms' vibrations: K2Na2Ca10Ag3HgCl28, polymorph F2

The nominal charges in K2Na2Ca10Ag3HgCl28 are K +1, Na +1, Ca +2, Ag +1, Hg +1 and Cl -1.

Local structure and the atoms' vibrations of polymorph F2: near contacts, from the learned potential's harmonic phonons
Polymorph F2 is an ensemble of orderings, and the values are those of ordering F2-1 (P1, 46 atoms) alone. It stands for 61% of the weight at 300 K, which is its own and that of any other orderings that weren't calculated and are assigned to it. It is periodic, so disorder among the sites isn't included.
| Pair | Contacts in the primitive cell | Mean length (Å) | Static variance (Å²) | Thermal σ² at 20 K (Å²) | At 300 K | Range of lengths (Å) | Range of σ² at 300 K |
| --- | --- | --- | --- | --- | --- | --- | --- |
| Na–Cl | 10 | 2.707 | 0.0028 | 0.0064 | 0.0166 | 2.617 to 2.799 | 0.0132 to 0.0221 |
| K–Na from 3.79 Å | 2 | 3.805 | 0.0004 | 0.0086 | 0.0348 | 3.786 to 3.824 | 0.0327 to 0.0370 |
| K–Na from 4.05 Å | 2 | 4.053 | 0.0000 | 0.0089 | 0.0384 | 4.047 to 4.058 | 0.0366 to 0.0402 |
| K–Na from 4.28 Å | 1 | 4.278 | 0.0000 | 0.0107 | 0.0532 | 4.278 to 4.278 | 0.0532 to 0.0532 |
| K–Na from 4.57 Å | 1 | 4.573 | 0.0000 | 0.0104 | 0.0513 | 4.573 to 4.573 | 0.0513 to 0.0513 |
| K–Cl | 14 | 3.227 | 0.0210 | 0.0083 | 0.0393 | 3.082 to 3.569 | 0.0188 to 0.1008 |
| Ca–Cl | 60 | 2.731 | 0.0005 | 0.0040 | 0.0089 | 2.683 to 2.775 | 0.0076 to 0.0107 |
| Ag–Cl | 13 | 2.686 | 0.0160 | 0.0052 | 0.0256 | 2.482 to 2.932 | 0.0070 to 0.0598 |
| Hg–Cl from 2.63 Å | 3 | 2.703 | 0.0028 | 0.0040 | 0.0161 | 2.633 to 2.760 | 0.0112 to 0.0195 |
| Hg–Cl from 3.32 Å | 2 | 3.340 | 0.0005 | 0.0063 | 0.0397 | 3.317 to 3.363 | 0.0341 to 0.0452 |
| K–Hg from 3.59 Å | 1 | 3.594 | 0.0000 | 0.0056 | 0.0312 | 3.594 to 3.594 | 0.0312 to 0.0312 |
| K–Hg from 4.20 Å | 1 | 4.196 | 0.0000 | 0.0071 | 0.0484 | 4.196 to 4.196 | 0.0484 to 0.0484 |
| K–Hg from 4.53 Å | 1 | 4.529 | 0.0000 | 0.0068 | 0.0443 | 4.529 to 4.529 | 0.0443 to 0.0443 |
| Ag–Hg | 2 | 2.843 | 0.0001 | 0.0030 | 0.0172 | 2.833 to 2.852 | 0.0165 to 0.0180 |

The atoms' vibrations in ordering F2-1, where β is the reduced partition function ratio for a nominal isotope one unit heavier than the element's mean mass
| Element | Kinetic energy at 300 K (meV) | Mean force constant (N/m) | 1000 ln β per mass unit at 300 K | At 600 K |
| --- | --- | --- | --- | --- |
| Na | 41.13 | 44 | 3.79 | 0.96 |
| Cl | 40.72 | 55 | 2.06 | 0.52 |
| K | 39.71 | 29 | 0.90 | 0.23 |
| Ca | 41.80 | 98 | 2.85 | 0.72 |
| Ag | 39.30 | 45 | 0.18 | 0.05 |
| Hg | 39.13 | 56 | 0.07 | 0.02 |

Limits and warnings
The motion is harmonic, so the peaks are symmetric. These values have no error bar of their own.
The potential has no spins, so magnetic order, its heat capacity and its coupling to the lattice are left out.
In ordering F2-1 61% of the rms force at 600 K isn't harmonic, so its values at that temperature and above are rough.
For Ag in ordering F2-1 57% of the rms force isn't harmonic at 300 K, so that element's motion is rough from there.
In ordering F2-98 46% of the rms force at 300 K isn't harmonic, so its values at that temperature and above are rough.
For Hg in ordering F2-98 51% of the rms force isn't harmonic at 100 K, so that element's motion is rough from there.
No separate long-range electric term is added to the phonons, so the splitting of longitudinal from transverse optical modes is missing at Γ and rough near it.
Neutrons are strongly absorbed by natural Hg, and that absorption is left out.

Wall time and hardware
The phonons, the pair distributions and the neutron spectra together, in the learned potential, for ordering F2-1 (46 atoms in the cell): 45 s on one H100 and 20 CPU cores, both shared with up to five other calculations.
The phonons, the pair distributions and the neutron spectra together, in the learned potential, for ordering F2-98 (46 atoms in the cell): 51 s on one H100 and 20 CPU cores, both shared with up to five other calculations.
